# Phonons of VAgO3 in DFT: KTlV6Ag2Au2O18

Calculated with VASP (r²SCAN+rVV10) and phonopy.

## The displacements

| Run | Atom | Displacement (Å) | Energy above the undisplaced cell (meV) | Restoring force over displacement (eV/Å²) | Electronic steps |
| --- | --- | --- | --- | --- | --- |
| 1 | O 1 | −0.0172 0.0103 −0.0000 | 2.36 | 11.685 | 14 |
| 2 | O 1 | 0.0132 0.0034 0.0146 | 1.88 | 9.463 | 14 |
| 3 | O 1 | 0.0038 0.0133 −0.0144 | 3.30 | 16.434 | 14 |
| 4 | O 5 | −0.0172 0.0103 −0.0000 | 1.74 | 8.546 | 14 |
| 5 | O 5 | 0.0132 0.0034 0.0146 | 5.53 | 27.823 | 14 |
| 6 | O 5 | 0.0038 0.0133 −0.0144 | 2.87 | 14.659 | 14 |
| 7 | O 9 | −0.0172 0.0103 −0.0000 | 4.89 | 24.176 | 14 |
| 8 | O 9 | 0.0132 0.0034 0.0146 | 2.62 | 12.930 | 14 |
| 9 | O 9 | 0.0038 0.0133 −0.0144 | 1.41 | 7.172 | 14 |
| 10 | O 13 | −0.0172 0.0103 −0.0000 | 1.30 | 6.369 | 14 |
| 11 | O 13 | 0.0132 0.0034 0.0146 | 2.84 | 14.471 | 14 |
| 12 | O 13 | 0.0038 0.0133 −0.0144 | 3.74 | 18.649 | 14 |
| 13 | O 17 | −0.0172 0.0103 −0.0000 | 2.39 | 11.914 | 14 |
| 14 | O 17 | 0.0132 0.0034 0.0146 | 1.79 | 9.271 | 14 |
| 15 | O 17 | 0.0038 0.0133 −0.0144 | 3.35 | 16.557 | 14 |
| 16 | O 21 | −0.0172 0.0103 −0.0000 | 1.10 | 5.576 | 14 |
| 17 | O 21 | 0.0132 0.0034 0.0146 | 2.89 | 14.234 | 14 |
| 18 | O 21 | 0.0038 0.0133 −0.0144 | 3.53 | 17.640 | 14 |
| 19 | O 25 | −0.0172 0.0103 −0.0000 | 2.42 | 11.665 | 14 |
| 20 | O 25 | 0.0132 0.0034 0.0146 | 1.83 | 9.168 | 14 |
| 21 | O 25 | 0.0038 0.0133 −0.0144 | 3.44 | 17.573 | 14 |
| 22 | O 29 | −0.0172 0.0103 −0.0000 | 1.75 | 8.646 | 14 |
| 23 | O 29 | 0.0132 0.0034 0.0146 | 6.01 | 29.841 | 14 |
| 24 | O 29 | 0.0038 0.0133 −0.0144 | 3.25 | 16.192 | 14 |
| 25 | O 33 | −0.0172 0.0103 −0.0000 | 2.24 | 11.569 | 14 |
| 26 | O 33 | 0.0132 0.0034 0.0146 | 1.75 | 8.636 | 14 |
| 27 | O 33 | 0.0038 0.0133 −0.0144 | 3.49 | 17.347 | 14 |
| 28 | O 37 | −0.0172 0.0103 −0.0000 | 4.36 | 21.760 | 14 |
| 29 | O 37 | 0.0132 0.0034 0.0146 | 2.93 | 14.366 | 14 |
| 30 | O 37 | 0.0038 0.0133 −0.0144 | 1.33 | 6.703 | 14 |
| 31 | O 41 | −0.0172 0.0103 −0.0000 | 4.56 | 22.750 | 14 |
| 32 | O 41 | 0.0132 0.0034 0.0146 | 2.71 | 13.624 | 14 |
| 33 | O 41 | 0.0038 0.0133 −0.0144 | 1.33 | 6.853 | 14 |
| 34 | O 45 | −0.0172 0.0103 −0.0000 | 5.21 | 26.366 | 14 |
| 35 | O 45 | 0.0132 0.0034 0.0146 | 2.58 | 13.025 | 14 |
| 36 | O 45 | 0.0038 0.0133 −0.0144 | 1.46 | 7.174 | 14 |
| 37 | V 49 | −0.0172 0.0103 −0.0000 | 8.13 | 41.157 | 14 |
| 38 | V 49 | 0.0132 0.0034 0.0146 | 9.32 | 46.834 | 14 |
| 39 | V 49 | 0.0038 0.0133 −0.0144 | 6.78 | 34.099 | 14 |
| 40 | V 53 | −0.0172 0.0103 −0.0000 | 6.83 | 34.009 | 14 |
| 41 | V 53 | 0.0132 0.0034 0.0146 | 6.85 | 35.020 | 14 |
| 42 | V 53 | 0.0038 0.0133 −0.0144 | 6.76 | 33.625 | 14 |
| 43 | V 57 | −0.0172 0.0103 −0.0000 | 7.84 | 38.799 | 14 |
| 44 | V 57 | 0.0132 0.0034 0.0146 | 7.95 | 40.336 | 14 |
| 45 | V 57 | 0.0038 0.0133 −0.0144 | 6.65 | 32.212 | 14 |
| 46 | V 61 | −0.0172 0.0103 −0.0000 | 6.21 | 31.020 | 14 |
| 47 | V 61 | 0.0132 0.0034 0.0146 | 7.26 | 35.958 | 14 |
| 48 | V 61 | 0.0038 0.0133 −0.0144 | 6.50 | 32.692 | 14 |
| 49 | Ag 65 | −0.0172 0.0103 −0.0000 | 0.39 | 2.522 | 14 |
| 50 | Ag 65 | 0.0132 0.0034 0.0146 | 0.66 | 2.680 | 14 |
| 51 | Ag 65 | 0.0038 0.0133 −0.0144 | 0.98 | 5.017 | 14 |
| 52 | Ag 69 | −0.0172 0.0103 −0.0000 | 0.93 | 4.581 | 14 |
| 53 | Ag 69 | 0.0132 0.0034 0.0146 | 0.78 | 3.786 | 14 |
| 54 | Ag 69 | 0.0038 0.0133 −0.0144 | 0.90 | 4.550 | 14 |
| 55 | Ag 73 | −0.0172 0.0103 −0.0000 | 0.75 | 3.702 | 14 |
| 56 | Ag 73 | 0.0132 0.0034 0.0146 | 0.66 | 4.134 | 14 |
| 57 | Ag 73 | 0.0038 0.0133 −0.0144 | 1.08 | 4.493 | 14 |
| 58 | Ag 77 | −0.0172 0.0103 −0.0000 | 0.68 | 3.785 | 14 |
| 59 | Ag 77 | 0.0132 0.0034 0.0146 | 1.08 | 4.247 | 14 |
| 60 | Ag 77 | 0.0038 0.0133 −0.0144 | 0.77 | 4.772 | 14 |
| 61 | O 1 | 0.0172 −0.0103 0.0000 | 2.36 | 11.889 | 14 |
| 62 | O 1 | −0.0132 −0.0034 −0.0146 | 1.95 | 9.671 | 14 |
| 63 | O 1 | −0.0038 −0.0133 0.0144 | 3.31 | 16.597 | 14 |
| 64 | O 5 | 0.0172 −0.0103 0.0000 | 1.64 | 8.309 | 14 |
| 65 | O 5 | −0.0132 −0.0034 −0.0146 | 5.13 | 25.499 | 14 |
| 66 | O 5 | −0.0038 −0.0133 0.0144 | 3.03 | 14.817 | 14 |
| 67 | O 9 | 0.0172 −0.0103 0.0000 | 5.16 | 26.059 | 14 |
| 68 | O 9 | −0.0132 −0.0034 −0.0146 | 2.52 | 12.757 | 14 |
| 69 | O 9 | −0.0038 −0.0133 0.0144 | 1.48 | 7.260 | 14 |
| 70 | O 13 | 0.0172 −0.0103 0.0000 | 1.23 | 6.277 | 14 |
| 71 | O 13 | −0.0132 −0.0034 −0.0146 | 3.03 | 14.873 | 14 |
| 72 | O 13 | −0.0038 −0.0133 0.0144 | 3.54 | 17.703 | 14 |
| 73 | O 17 | 0.0172 −0.0103 0.0000 | 2.34 | 11.700 | 14 |
| 74 | O 17 | −0.0132 −0.0034 −0.0146 | 1.88 | 9.040 | 14 |
| 75 | O 17 | −0.0038 −0.0133 0.0144 | 3.24 | 16.383 | 14 |
| 76 | O 21 | 0.0172 −0.0103 0.0000 | 1.14 | 5.598 | 14 |
| 77 | O 21 | −0.0132 −0.0034 −0.0146 | 2.74 | 13.895 | 14 |
| 78 | O 21 | −0.0038 −0.0133 0.0144 | 3.72 | 18.613 | 14 |
| 79 | O 25 | 0.0172 −0.0103 0.0000 | 2.21 | 11.479 | 14 |
| 80 | O 25 | −0.0132 −0.0034 −0.0146 | 1.90 | 9.475 | 14 |
| 81 | O 25 | −0.0038 −0.0133 0.0144 | 3.65 | 17.902 | 14 |
| 82 | O 29 | 0.0172 −0.0103 0.0000 | 1.76 | 8.945 | 14 |
| 83 | O 29 | −0.0132 −0.0034 −0.0146 | 6.46 | 32.555 | 14 |
| 84 | O 29 | −0.0038 −0.0133 0.0144 | 3.16 | 15.928 | 14 |
| 85 | O 33 | 0.0172 −0.0103 0.0000 | 2.43 | 11.778 | 14 |
| 86 | O 33 | −0.0132 −0.0034 −0.0146 | 1.65 | 8.402 | 14 |
| 87 | O 33 | −0.0038 −0.0133 0.0144 | 3.37 | 16.967 | 14 |
| 88 | O 37 | 0.0172 −0.0103 0.0000 | 4.68 | 23.408 | 14 |
| 89 | O 37 | −0.0132 −0.0034 −0.0146 | 2.74 | 13.961 | 14 |
| 90 | O 37 | −0.0038 −0.0133 0.0144 | 1.38 | 6.813 | 14 |
| 91 | O 41 | 0.0172 −0.0103 0.0000 | 4.22 | 21.150 | 14 |
| 92 | O 41 | −0.0132 −0.0034 −0.0146 | 2.82 | 14.016 | 14 |
| 93 | O 41 | −0.0038 −0.0133 0.0144 | 1.38 | 6.672 | 14 |
| 94 | O 45 | 0.0172 −0.0103 0.0000 | 4.94 | 24.409 | 14 |
| 95 | O 45 | −0.0132 −0.0034 −0.0146 | 2.67 | 13.247 | 14 |
| 96 | O 45 | −0.0038 −0.0133 0.0144 | 1.39 | 7.091 | 14 |
| 97 | V 49 | 0.0172 −0.0103 0.0000 | 7.88 | 38.911 | 14 |
| 98 | V 49 | −0.0132 −0.0034 −0.0146 | 8.85 | 44.051 | 14 |
| 99 | V 49 | −0.0038 −0.0133 0.0144 | 6.79 | 33.749 | 14 |
| 100 | V 53 | 0.0172 −0.0103 0.0000 | 6.35 | 31.937 | 14 |
| 101 | V 53 | −0.0132 −0.0034 −0.0146 | 7.38 | 36.165 | 14 |
| 102 | V 53 | −0.0038 −0.0133 0.0144 | 6.53 | 32.845 | 14 |
| 103 | V 57 | 0.0172 −0.0103 0.0000 | 8.13 | 41.061 | 14 |
| 104 | V 57 | −0.0132 −0.0034 −0.0146 | 8.60 | 42.422 | 14 |
| 105 | V 57 | −0.0038 −0.0133 0.0144 | 6.36 | 32.744 | 14 |
| 106 | V 61 | 0.0172 −0.0103 0.0000 | 6.59 | 32.990 | 14 |
| 107 | V 61 | −0.0132 −0.0034 −0.0146 | 6.87 | 34.615 | 14 |
| 108 | V 61 | −0.0038 −0.0133 0.0144 | 6.71 | 33.299 | 14 |
| 109 | Ag 65 | 0.0172 −0.0103 0.0000 | 0.62 | 2.453 | 14 |
| 110 | Ag 65 | −0.0132 −0.0034 −0.0146 | 0.41 | 2.706 | 14 |
| 111 | Ag 65 | −0.0038 −0.0133 0.0144 | 1.07 | 5.178 | 14 |
| 112 | Ag 69 | 0.0172 −0.0103 0.0000 | 0.92 | 4.612 | 14 |
| 113 | Ag 69 | −0.0132 −0.0034 −0.0146 | 0.76 | 3.790 | 14 |
| 114 | Ag 69 | −0.0038 −0.0133 0.0144 | 0.94 | 4.590 | 14 |
| 115 | Ag 73 | 0.0172 −0.0103 0.0000 | 0.71 | 3.593 | 14 |
| 116 | Ag 73 | −0.0132 −0.0034 −0.0146 | 1.01 | 4.138 | 14 |
| 117 | Ag 73 | −0.0038 −0.0133 0.0144 | 0.76 | 4.637 | 14 |
| 118 | Ag 77 | 0.0172 −0.0103 0.0000 | 0.84 | 3.836 | 14 |
| 119 | Ag 77 | −0.0132 −0.0034 −0.0146 | 0.63 | 4.333 | 14 |
| 120 | Ag 77 | −0.0038 −0.0133 0.0144 | 1.09 | 4.585 | 14 |

## The run that the report quotes

```
DAV:   8    -0.981286336958E+03   -0.31806E-03   -0.36957E-03 14872   0.291E-01    0.776E-02
DAV:   9    -0.981286426749E+03   -0.89791E-04   -0.11705E-03 13448   0.195E-01    0.521E-02
DAV:  10    -0.981286451852E+03   -0.25103E-04   -0.42423E-04 12664   0.113E-01    0.249E-02
DAV:  11    -0.981286470280E+03   -0.18428E-04   -0.17864E-04 12080   0.677E-02    0.103E-02
DAV:  12    -0.981286477698E+03   -0.74180E-05   -0.68503E-05  9568   0.411E-02    0.678E-03
DAV:  13    -0.981286480573E+03   -0.28751E-05   -0.26878E-05  7408   0.286E-02    0.327E-03
DAV:  14    -0.981286480915E+03   -0.34180E-06   -0.11260E-05  6328   0.195E-02
   1 F= -.98128648E+03 E0= -.98128648E+03  d E =-.521660E-35
```

```
  FREE ENERGIE OF THE ION-ELECTRON SYSTEM (eV)
  ---------------------------------------------------
  free  energy   TOTEN  =      -981.28648092 eV

  energy  without entropy=     -981.28648092  energy(sigma->0) =     -981.28648092
 POSITION                                       TOTAL-FORCE (eV/Angst)
 -----------------------------------------------------------------------------------
     -2.14595     12.45222     -2.23021         0.007617     -0.011835      0.006140
      4.78605      3.55778      5.46232         0.002137      0.014246      0.001099
     -2.14595      5.33666     -2.23021         0.000317      0.002555      0.001374
     -2.14595      8.89444     -2.23021         0.002737     -0.004935      0.001320
     -4.74224      5.33666      1.79196         0.002603     -0.001819     -0.013084
      4.19252      3.55777      1.80197        -0.007163      0.001441     -0.008406
      4.19252      7.11555      1.80197         0.000377     -0.000729     -0.001984
     -2.73948      8.89444     -5.89056         0.003812     -0.001730     -0.001282
      2.43356      8.89444     -3.12043        -0.519694      0.025819      0.091267
      0.43080      5.33666      4.56209         0.005565     -0.006099     -0.002497
      0.43080      8.89444      4.56209         0.000467     -0.001346     -0.002234
      2.43356      5.33666     -3.12043        -0.014552     -0.003655      0.002317
      6.75205      8.89444     -0.07287         0.005058      0.000262      0.007193
     -2.18272      3.55778     -0.08288         0.001486      0.000850      0.004787
     -2.18272      7.11555     -0.08288         0.003000      0.000087      0.000200
     -2.18272     10.67333     -0.08288         0.003635     -0.001297      0.001412
      2.11574      1.77889      2.17366        -0.024536      0.023402      0.038659
      2.11574      5.33666      2.17366         0.000940     -0.008288      0.007764
      2.11574      8.89444      2.17366        -0.000388     -0.005293      0.001916
     -4.81626     10.67333     -5.51888        -0.001197     -0.009024     -0.007513
     -6.78829      5.33666      0.05334         0.003811      0.001768     -0.007048
      2.14648      3.55777      0.06336        -0.005284     -0.000795      0.010020
      2.14648      7.11555      0.06336        -0.003898      0.000360     -0.004834
      2.14648     10.67333      0.06336        -0.001155     -0.001839     -0.010445
      4.38667      7.11555     -3.89502        -0.041771      0.078698      0.003046
      2.38391      3.55778      3.78750        -0.026728      0.035737     -0.004479
      2.38391      7.11555      3.78750         0.003502     -0.011916     -0.001972
     -4.54809      8.89444     -3.90504         0.007952     -0.013121     -0.009148
      4.74906      8.89444     -1.85104        -0.122574      0.018048     -0.148402
      2.74629      5.33666      5.83148        -0.004844     -0.002658     -0.005859
     -4.18571      7.11555     -1.86106         0.001680     -0.000742      0.002767
     -4.18571     10.67333     -1.86106         0.005285     -0.005595      0.008530
     -4.42349      7.11555      3.82354         0.039444      0.012299     -0.011585
      4.51127      5.33666      3.83355        -0.012499      0.002534      0.003642
     -2.42073      7.11555     -3.85898        -0.004591      0.000005      0.002203
     -2.42073     10.67333     -3.85898        -0.001786     -0.012714      0.002257
      2.14651      7.11555     -5.88505        -0.010764      0.003562      0.001775
      0.14374      3.55777      1.79747        -0.007271     -0.001978      0.004851
      0.14374      7.11555      1.79747        -0.001280     -0.000668     -0.002577
      0.14374     10.67333      1.79747        -0.003128     -0.000921     -0.003470
     -2.20682      7.11555      5.87061         0.013938      0.000517     -0.001071
     -0.20406      3.55777     -1.81190         0.004513      0.001547      0.000180
     -0.20406      7.11555     -1.81190         0.012567      0.002787     -0.003704
     -0.20406     10.67333     -1.81190         0.017798     -0.004169     -0.003906
     -2.44686      5.33666      3.10744         0.013454     -0.001680     -0.000926
     -2.44686      8.89444      3.10744         0.003392      0.003246     -0.001076
     -0.44409      5.33666     -4.57508        -0.001694     -0.002038      0.001062
     -0.44409      8.89444     -4.57508         0.013660     -0.000945      0.002358
      4.05634      8.90469     -3.36989         0.809357     -0.247920      0.033323
      2.07074      5.33666      4.31265        -0.000841      0.054293      0.005422
     -4.86126      7.11555     -3.37988        -0.000932      0.011325     -0.001663
     -4.86126     10.67333     -3.37988         0.004886      0.063867     -0.007830
     -5.10088     12.45222     -5.97493         0.020146     -0.021969      0.046162
      1.83112      3.55778      1.71761         0.019826      0.009889     -0.037645
      1.83112      7.11555      1.71761         0.007663      0.008819      0.006809
      1.83112     10.67333      1.71761         0.006135      0.009211      0.014697
     -4.08473      5.33666      3.34954        -0.043340      0.042373      0.025915
      4.85003      3.55778      3.35956         0.010160     -0.047942      0.025058
      4.85003      7.11555      3.35956         0.000525     -0.000579      0.008931
     -2.08197      8.89444     -4.33298        -0.012262      0.006240      0.010653
      5.03539      1.77889      5.95221        -0.048024     -0.006748     -0.028469
     -1.89661      3.55778     -1.74033         0.000542     -0.008512     -0.007472
     -1.89661      7.11555     -1.74033        -0.012050      0.001465     -0.004408
     -1.89661     10.67333     -1.74033        -0.020986      0.015660     -0.006734
     -4.62513      7.11555      0.31550        -0.006410      0.000020     -0.002218
      4.30963      5.33666      0.32552        -0.004516      0.000458     -0.006130
      4.30963      8.89444      0.32552        -0.003724      0.000556     -0.013837
     -4.62513      3.55778      0.31550        -0.005928      0.000246     -0.001808
     -1.00924      7.11555      3.85127        -0.002983      0.001284     -0.001399
      0.99353      3.55777     -3.83125         0.000851     -0.001009     -0.002503
      0.99353      7.11555     -3.83125        -0.017213     -0.020702     -0.009700
      0.99353     10.67333     -3.83125        -0.029339      0.020170     -0.010628
      1.11861      8.89444     -1.05622        -0.014810     -0.000915      0.033262
      1.11861     12.45222     -1.05622        -0.001484      0.001683      0.013062
     -7.81616      7.11555     -1.06623        -0.000164     -0.001949      0.010824
      1.11861      5.33666     -1.05622         0.001359     -0.002274      0.009904
     -1.16038      5.33666      1.02298        -0.005982      0.002089     -0.011748
     -1.16038      8.89444      1.02298        -0.004035      0.000141     -0.010930
      7.77438      7.11555      1.03300        -0.004883      0.001120     -0.013017
     -1.16038      1.77889      1.02298        -0.005496     -0.002331     -0.016517
 -----------------------------------------------------------------------------------
    total drift:                                0.001556      0.007653      0.013427
```

## Frequencies at the wave vectors that the supercell holds, in THz

(−0.250, 0.500, −0.250): 1.16 1.41 1.66 1.79 1.86 2.00 2.15 2.35 2.47 2.58 2.74 2.99 3.43 3.74 4.14 4.32 4.56 5.20 5.67 5.82 6.07 6.40 6.63 6.88 7.07 7.19 7.53 7.80 8.05 8.36 8.39 8.68 9.94 10.10 10.39 10.77 10.93 10.97 11.30 11.43 11.71 12.33 12.42 12.56 12.77 13.28 14.02 14.50 19.31 19.95 21.58 22.04 22.20 23.75 24.36 24.77 25.26 25.86 26.41 27.01

(0.500, 0.000, 0.500): 1.45 1.65 1.70 1.92 1.99 2.10 2.17 2.48 2.70 2.99 3.37 3.45 3.90 4.26 4.89 5.11 5.44 5.53 5.66 5.81 6.05 6.34 6.78 6.97 7.14 7.18 7.35 7.43 7.92 7.95 8.72 8.91 10.53 10.74 11.26 11.51 11.51 11.56 11.71 11.89 12.29 12.39 12.81 12.92 13.70 14.00 14.36 14.56 20.63 21.29 21.46 21.75 22.27 23.42 24.02 24.56 25.38 25.55 26.12 26.70
